# Powder patterns and thermal motion: Ga2Sb5F21, polymorph S18

DFT here is VASP in r²SCAN+rVV10.

The nominal charges in Ga2Sb5F21 are Ga +3, Sb +3 and F -1.

Conventional cell of polymorph S18 at 300 K, from DFT's static cell and the learned potential's expansion by zero-point and thermal motion together
| Space group | a (Å) | b | c | α (°) | β | γ |
| --- | --- | --- | --- | --- | --- | --- |
| P1 | 4.739 | 9.062 | 21.126 | 79.3 | 83.5 | 81.9 |

Its highest X-ray peaks from 2θ = 3.1° to 70°, simulated for a wavelength of 1.5406 Å and lines 0.12° wide, each given by the reflection that adds the most at its top, and how far the learned potential's own cell would shift that
| h k l | d (Å) | 2θ (°) | Peak's height (highest = 100) | Shift in 2θ (°) |
| --- | --- | --- | --- | --- |
| 1 0 −2 | 4.122 | 21.54 | 50 | −0.15 |
| 0 2 −2 | 3.830 | 23.20 | 71 | −0.25 |
| 0 2 4 | 3.689 | 24.11 | 66 | −0.07 |
| 1 0 4 | 3.632 | 24.49 | 39 | −0.26 |
| 1 2 2 | 3.466 | 25.68 | 53 | −0.02 |
| 0 0 6 | 3.445 | 25.84 | 100 | −0.25 |

Mean square displacements in S18 at 300 K, in the learned potential (Å²)
| F | Ga | Sb |
| --- | --- | --- |
| 0.0286 | 0.0109 | 0.0171 |

Limits and warnings
Texture, absorption, anomalous scattering and diffuse scattering are left out.
With the force constants interpolated between the supercell's own wave vectors, S18 has imaginary modes down to 0.55i THz, which are left out of any sum that meets them. At q = (0, 0, 1/2) in the conventional cell's reciprocal axes, interpolation gives 0.55i THz, and a supercell that holds that wave vector gives 0.23 THz. So that mode is an artefact of the interpolation. False softness tends to overstate the atoms' thermal motion, and makes other values that hang on the lowest modes less sure.
In S18 48% of the rms force at 600 K isn't harmonic, so its values at that temperature and above are rough.
For Sb in S18 43% of the rms force isn't harmonic at 300 K, so that element's motion is rough from there.
No separate long-range electric term is added to the phonons, so the splitting of longitudinal from transverse optical modes is missing at Γ and rough near it.
